# Adsorption in HSE06 for S9: RbYbAu3

Its self-consistent runs, the preliminary ones and those for corrections included. Energies and band edges depend on the cutoff and k-points, and different programs and functionals share no zero. A gap that is reported also takes in k-points off these meshes
| Program | Functional | Cutoff (eV) | Cell | Å³/atom | k-points | Energy (eV) | Band edges on its mesh (eV) | Pressure (GPa) | Largest force (eV/Å) |
| --- | --- | --- | --- | --- | --- | --- | --- | --- | --- |
| Our DFT code | r2scan+rvv10 | 500 | Rb2Yb2Au6 | 30.275 | 21 | −113127.56224 |  | −0.110 | 0.0487 |
| Our DFT code | r2scan+rvv10 | 500 | Rb2Yb2Au6 | 30.467 | 68 | −113127.58008 |  | 0.001 | 0.0003 |
| Our DFT code | r2scan+rvv10 | 500 | Rb2Yb2Au6 | 30.466 | 178 | −113127.58785 |  | 0.002 | 0.0022 |
| Our DFT code | r2scan+rvv10 | 500 | Rb2Au6Yb2 | 51.921 | 34 | −113127.27854 |  | 0.093 | 0.0072 |
| Our DFT code | r2scan+rvv10 | 500 | Rb6Au18Yb6H1 | 50.247 | 5 | −339397.53171 |  | −0.016 | 0.1185 |
| Our DFT code | r2scan+rvv10 | 500 | Rb6Au18Yb6H1 | 50.247 | 5 | −339396.66977 |  | 0.010 | 0.1065 |
| Our DFT code | r2scan+rvv10 | 500 | Rb6Au18Yb6H1 | 50.247 | 5 | −339397.22592 |  | −0.098 | 0.1757 |
| Our DFT code | r2scan+rvv10 | 500 | Rb6Au18Yb6H1 | 50.247 | 5 | −339397.34203 |  | −0.007 | 0.1071 |
| Our DFT code | r2scan+rvv10 | 500 | Rb6Au18Yb6H1 | 50.247 | 10 | −339397.76593 |  | 0.026 | 0.1366 |
| Our DFT code | r2scan+rvv10 | 500 | Rb6Au18Yb6H1 | 50.247 | 10 | −339397.56919 |  | 0.048 | 0.0974 |
| Our DFT code | r2scan+rvv10 | 500 | Rb6Au18Yb6H1 | 50.247 | 13 | −339397.65734 |  | 0.013 | 0.1334 |
| Our DFT code | r2scan+rvv10 | 500 | Rb6Au18Yb6 | 51.921 | 13 | −339381.86557 |  | 0.082 | 0.0186 |
| Our DFT code | r2scan+rvv10 | 500 | H2 | 975.000 | 1 | −31.80139 | −10.7587 0.1264 | 0.000 | 0.0089 |
| Our DFT code | hse06+d4 | 420 | Rb6Au18Yb6 | 51.921 | 5 | −339146.23893 |  |  | 0.1241 |
| Our DFT code | hse06+d4 | 420 | Rb6Au18Yb6H1 | 50.247 | 5 | −339162.15654 |  |  | 0.1483 |
| Our DFT code | r2scan+rvv10 | 500 | Rb6Au18Yb6H1 | 50.247 | 5 | −339397.54157 |  |  | 0.1334 |
| Our DFT code | r2scan+rvv10 | 500 | Rb6Au18Yb6H1 | 50.247 | 13 | −339397.65734 |  |  | 0.1334 |
| Our DFT code | r2scan+rvv10 | 500 | Rb6Au18Yb6 | 51.921 | 5 | −339381.68795 |  |  | 0.0808 |
| Our DFT code | r2scan+rvv10 | 500 | Rb6Au18Yb6 | 51.921 | 13 | −339381.86557 |  |  | 0.0186 |
| Our DFT code | hse06+d4 | 420 | Rb6Au18Yb6H1 | 50.247 | 5 | −339161.94132 |  |  | 0.1346 |
| Our DFT code | r2scan+rvv10 | 500 | Rb6Au18Yb6H1 | 50.247 | 5 | −339397.34706 |  |  | 0.1094 |
| Our DFT code | r2scan+rvv10 | 500 | Rb6Au18Yb6H1 | 50.247 | 13 | −339397.46160 |  |  | 0.0934 |
| Our DFT code | hse06+d4 | 420 | H2 | 975.000 | 1 | −31.79663 | −11.5705 −0.0797 |  | 0.1289 |
